# Thermal expansion and heat capacity: Fr3Pd5, polymorph S13

Fr3Pd5 is treated as an alloy, with no charges.

Thermal expansion and heat capacity of polymorph S13, from harmonic phonons in PET-MAD
| At 300 K | Value | Error bar | The bar covers |
| --- | --- | --- | --- |
| Volume expansion, first order (10⁻⁶/K) | 34.8 | ±18.2 | supercell, mesh and strain; the potential against DFT |
| Grüneisen parameter, αBV/Cv | 0.61 | ±0.22 | supercell, mesh and strain; the potential against DFT |
| Cp (J/(K mol of atoms)) | 25.77 | ±0.45 | supercell, mesh and strain; the expansion's bar |
| Vibrational entropy (J/(K mol of atoms)) | 49.26 | ±1.19 | supercell, mesh and strain; the potential against DFT |
| Static bulk modulus (GPa) | 18.7 | ±2.3 | supercell, mesh and strain; the potential against DFT |
| Cp (J/(g K)) | 0.172 | ±0.003 | supercell, mesh and strain; the expansion's bar |
| Debye temperature of the hot limit, from the mean square frequency (K) | 214 | not calculated | nothing |

Linear expansion of S13 at 300 K, to first order (10⁻⁶/K)
| Run | Along a | Along b | Along c | Least principal value | Middle | Greatest |
| --- | --- | --- | --- | --- | --- | --- |
| Main | 19.9 | 12.2 | 62.2 | −59.3 | 19.9 | 74.2 |
| Repeated with other settings | 19.5 | 35.7 | 47.6 | −36.4 | 19.4 | 69.1 |

Against temperature
| T (K) | Volume expansion, first order (10⁻⁶/K) | Volume expansion, quasi-harmonic over volume (10⁻⁶/K) | Cp, first order (J/(g K)) | Bulk modulus, quasi-harmonic over volume (GPa) |
| --- | --- | --- | --- | --- |
| 100 | 27.5 | none | 0.140 | none |
| 200 | 33.4 | none | 0.164 | none |
| 300 | 34.8 | none | 0.172 | none |
| 400 | 35.3 | none | 0.177 | none |

Sources of the error bar on the first-order volume expansion of S13, added in quadrature
| Source | Arithmetic | Change (10⁻⁶/K) |
| --- | --- | --- |
| supercell, mesh and strain | 52.18 − 34.77 | 17.41 |
| the potential against DFT | 34.77 × (1.10²/1.05 − 1) | 5.30 |

Limits and warnings
No bar covers anharmonicity beyond the quasi-harmonic level or the functional's error. The test against DFT enters only as overall ratios of the forces in a fixed cell, and strains nothing, so the potential's error can be far over these bars, most of all in the bulk modulus.
For S13 the route over volume gave too little to compare with, so the expansion's bar lacks the two theories' difference, which may be its largest part.
For these phonons DFT's structure of S13 was relaxed afresh in PET-MAD, which changed it by 6.1% in volume and up to 0.94 Å in an atom's place. The phonons are those of the result, which can differ from the search's structure too.
As relaxed in the potential, S13 has only the symmetry P1 within the tolerance used, so tensors' entries that DFT's P-1 forbids, and small differences between its equal sites, shouldn't be trusted. This potential isn't exactly invariant under rotation, so that need not be a real distortion.
For Fr in S13 47% of the rms force isn't harmonic at 300 K, so that element's motion is rough from there.
Values above room temperature assume that the phase survives. The electrons' heat capacity is left out.

Potential
The potential here is PET-MAD (pet-mad-s v1.6.0), an open one that learned r²SCAN and covers these elements. It has no spin–orbit coupling, and no bar covers that. Fr is given a mass of 223.02, and the heat and damage of radioactive decay are left out.

Wall time and hardware
The relaxation and the phonons at rest, under strain and at each volume, with their tests, in PET-MAD, for S13 (16 atoms in the cell): 256 s on 60 CPU cores, of which the potential used 32.


Relaxed in PET-MAD, S13 has the same structure as S116, with no atom over 0.03 Å from its counterpart. So these values are that
  one structure's, and can't tell those polymorphs apart.